# Powder patterns and thermal motion: Na3LiGa2Cu3Ag3I12, polymorph S110

DFT here is VASP in r²SCAN+rVV10.

The nominal charges in Na3LiGa2Cu3Ag3I12 are Na +1, Li +1, Ga +1, Cu +1, Ag +1 and I -1.

Conventional cell of polymorph S110 at 300 K, from DFT's static cell and the learned potential's expansion by zero-point and thermal motion together
| Space group | a (Å) | b | c | α (°) | β | γ |
| --- | --- | --- | --- | --- | --- | --- |
| P1 | 4.485 | 7.713 | 23.077 | 90.6 | 90.6 | 106.9 |

Its highest X-ray peaks from 2θ = 3.1° to 70°, simulated for a wavelength of 1.5406 Å and lines 0.12° wide, each given by the reflection that adds the most at its top
| h k l | d (Å) | 2θ (°) | Peak's height (highest = 100) |
| --- | --- | --- | --- |
| 0 0 1 | 23.074 | 3.83 | 100 |
| 1 −1 3 | 3.738 | 23.78 | 19 |
| 1 0 −4 | 3.466 | 25.68 | 21 |
| 1 −1 4 | 3.433 | 25.93 | 29 |
| 0 1 6 | 3.390 | 26.27 | 39 |
| 2 −1 0 | 2.242 | 40.19 | 27 |

Mean square displacements in S110 at 300 K, in the learned potential (Å²)
| Li | Na | Cu | Ga | Ag | I |
| --- | --- | --- | --- | --- | --- |
| 0.0516 | 0.0373 | 0.0353 | 0.0477 | 0.0519 | 0.0282 |

Limits and warnings
Texture, absorption, anomalous scattering and diffuse scattering are left out.
The peaks' angles have no error bar, since the learned potential's relaxed structure is too far from DFT's for their lines to be compared.
For these phonons DFT's structure of S110 was relaxed afresh in the learned potential, which changed it by −0.4% in volume and up to 0.40 Å in an atom's place. Only the thermal motion and expansion come from the result, which can differ from the search's structure too.
In S110 46% of the rms force at 300 K isn't harmonic, so its values at that temperature and above are rough.
For Li in S110 47% of the rms force isn't harmonic at 100 K, so that element's motion is rough from there.
No separate long-range electric term is added to the phonons, so the splitting of longitudinal from transverse optical modes is missing at Γ and rough near it.


The expansion behind the warm cell proved to hang on the size of the strains used to find it, so that cell and its lines' angles
  are rough.